# Local structure and the atoms' vibrations: Zn5Fe5Co5Br24O3, polymorph S533

The nominal charges in Zn5Fe5Co5Br24O3 are Zn +2, Fe +2, Co +2, Br -1 and O -2.

Local structure and the atoms' vibrations of polymorph S533: near contacts, from the learned potential's harmonic phonons
| Pair | Contacts in the primitive cell | Mean length (Å) | Static variance (Å²) | Thermal σ² at 20 K (Å²) | At 300 K | Range of lengths (Å) | Range of σ² at 300 K |
| --- | --- | --- | --- | --- | --- | --- | --- |
| Fe–O from 1.87 Å | 4 | 1.948 | 0.0024 | 0.0028 | 0.0038 | 1.873 to 2.002 | 0.0028 to 0.0048 |
| Fe–O from 2.24 Å | 1 | 2.236 | 0.0000 | 0.0053 | 0.0138 | 2.236 to 2.236 | 0.0138 to 0.0138 |
| Zn–O | 6 | 1.952 | 0.0015 | 0.0028 | 0.0041 | 1.891 to 2.002 | 0.0032 to 0.0050 |
| Fe–Br from 2.45 Å | 21 | 2.609 | 0.0018 | 0.0032 | 0.0094 | 2.446 to 2.705 | 0.0046 to 0.0144 |
| Fe–Br from 3.18 Å | 2 | 3.195 | 0.0002 | 0.0070 | 0.0489 | 3.180 to 3.209 | 0.0342 to 0.0636 |
| Co–Br | 30 | 2.591 | 0.0000 | 0.0032 | 0.0095 | 2.582 to 2.600 | 0.0090 to 0.0100 |
| Zn–Br | 16 | 2.500 | 0.0097 | 0.0029 | 0.0091 | 2.350 to 2.614 | 0.0038 to 0.0150 |

The atoms' vibrations in S533, where β is the reduced partition function ratio for a nominal isotope one unit heavier than the element's mean mass
| Element | Kinetic energy at 300 K (meV) | Mean force constant (N/m) | 1000 ln β per mass unit at 300 K | At 600 K |
| --- | --- | --- | --- | --- |
| O | 53.37 | 205 | 33.20 | 8.93 |
| Fe | 41.26 | 114 | 1.69 | 0.43 |
| Co | 40.60 | 86 | 1.18 | 0.30 |
| Zn | 41.15 | 127 | 1.38 | 0.35 |
| Br | 39.98 | 77 | 0.57 | 0.14 |

Limits and warnings
The motion is harmonic, so the peaks are symmetric. These values have no error bar of their own.
For these phonons DFT's structure of S533 was relaxed afresh in the learned potential, which changed it by 0.4% in volume and up to 0.60 Å in an atom's place. The phonons are those of the result, which can differ from the search's structure too.
The potential has no spins, so magnetic order, its heat capacity and its coupling to the lattice are left out.
In S533 43% of the rms force at 600 K isn't harmonic, so its values at that temperature and above are rough.
No separate long-range electric term is added to the phonons, so the splitting of longitudinal from transverse optical modes is missing at Γ and rough near it.

Wall time and hardware
The phonons, the pair distributions and the neutron spectra together, in the learned potential, for S533 (42 atoms in the cell): 42 s on one H100 and 20 CPU cores, both shared with up to five other calculations.
